# Thermal expansion and heat capacity: Ga2Ir3Pb3O12, polymorph S58

The nominal charges in Ga2Ir3Pb3O12 are Ga +3, Ir +4, Pb +2 and O -2.

Thermal expansion and heat capacity of polymorph S58, from harmonic phonons in the learned potential
| At 300 K | Value | Error bar | The bar covers |
| --- | --- | --- | --- |
| Volume expansion, first order (10⁻⁶/K) | 16.6 | ±2.5 | supercell, mesh and strain; the two theories |
| Volume expansion, quasi-harmonic over volume (10⁻⁶/K) | 19.1 | ±2.6 | the two theories; the fit's range |
| Grüneisen parameter, αBV/Cv | 0.60 | ±0.09 | supercell, mesh and strain; the two theories |
| Cp (J/(K mol of atoms)) | 19.59 | ±0.02 | supercell, mesh and strain; the expansion's bar |
| Vibrational entropy (J/(K mol of atoms)) | 22.72 | ±0.01 | supercell, mesh and strain |
| Static bulk modulus (GPa) | 84.9 | ±0.1 | supercell, mesh and strain |
| Bulk modulus, quasi-harmonic over volume (GPa) | 79.6 | ±0.4 | the fit's range |
| Cp (J/(g K)) | 0.256 | ±0.001 | supercell, mesh and strain; the expansion's bar |
| Debye temperature of the hot limit, from the mean square frequency (K) | 715 | not calculated | nothing |

Linear expansion of S58 at 300 K, to first order (10⁻⁶/K)
| Run | Along a | Along b | Along c | Least principal value | Middle | Greatest |
| --- | --- | --- | --- | --- | --- | --- |
| Main | 4.8 | 0.3 | 5.9 | −2.8 | 3.6 | 15.7 |
| Repeated with other settings | 4.6 | −0.1 | 6.4 | −3.3 | 3.8 | 16.4 |

Against temperature
| T (K) | Volume expansion, first order (10⁻⁶/K) | Volume expansion, quasi-harmonic over volume (10⁻⁶/K) | Cp, first order (J/(g K)) | Bulk modulus, quasi-harmonic over volume (GPa) |
| --- | --- | --- | --- | --- |
| 100 | 8.9 | 10.6 | 0.115 | 82.2 |
| 200 | 13.7 | 15.8 | 0.204 | 81.0 |
| 300 | 16.6 | 19.1 | 0.256 | 79.6 |
| 400 | 18.0 | 21.0 | 0.283 | 78.3 |
| 600 | 19.3 | 23.2 | 0.307 | 75.5 |
| 900 | 20.0 | 25.3 | 0.320 | 71.3 |

Sources of the error bar on the first-order volume expansion of S58, added in quadrature
| Source | Arithmetic | Change (10⁻⁶/K) |
| --- | --- | --- |
| supercell, mesh and strain | 16.80 − 16.56 | 0.24 |
| the two theories | 19.07 − 16.56 | 2.51 |

Limits and warnings
No bar covers anharmonicity beyond the quasi-harmonic level or the functional's error.
The potential has no spins, so magnetic order, its heat capacity and its coupling to the lattice are left out.
No separate long-range electric term is added to the phonons, so the splitting of longitudinal from transverse optical modes is missing at Γ and rough near it.
Values above room temperature assume that the phase survives.

Wall time and hardware
The relaxation and the phonons at rest, under strain and at each volume, with their tests, in the learned potential, for S58 (20 atoms in the cell): 174 s on one H100 and 20 CPU cores, both shared with up to five other calculations.
